# The study of a defect for F2-1: Sn4B6Pb5O18

Its self-consistent runs, the preliminary ones and those for corrections included. Energies and band edges depend on the cutoff and k-points, and different programs and functionals share no zero. A gap that is reported also takes in k-points off these meshes
| Program | Functional | Cutoff (eV) | Cell | Å³/atom | k-points | Energy (eV) | Band edges on its mesh (eV) | Pressure (GPa) | Largest force (eV/Å) |
| --- | --- | --- | --- | --- | --- | --- | --- | --- | --- |
| Our DFT code | r2scan+rvv10 | 500 | Pb5Sn4B6O18 | 15.913 | 13 | −94918.71501 | 6.1581 8.3196 | −0.144 | 0.1025 |
| Our DFT code | r2scan+rvv10 | 500 | Pb5Sn4B6O18 | 15.863 | 13 | −94918.71746 | 6.2178 8.3546 | 0.001 | 0.0031 |
| Our DFT code | r2scan+rvv10 | 500 | Pb5Sn4B6O18 | 15.863 | 50 | −94918.71754 | 6.2741 8.3238 | 0.001 | 0.0031 |
| Our DFT code | r2scan (the frozen core as stored) | 500 | Pb5Sn4B6O18 | 15.863 | 13 | −94948.90913 | 6.2319 8.4401 | 0.932 | 0.0702 |
| Our DFT code | r2scan (the frozen core as stored) | 500 | Pb5Sn4B6O18 | 15.863 | 50 | −94948.90921 | 6.2880 8.4100 | 0.932 | 0.0701 |
| Our DFT code | r2scan (the frozen core as stored) | 500 | Pb5Sn4B6O18 | 15.863 | 50 | −94948.90921 | 6.2880 8.4100 |  |  |
| Our DFT code | hse06 (the frozen core as stored) | 500 | Pb5Sn4B6O18 | 15.863 | 7 | −94823.30521 | 5.8897 8.6447 |  |  |
| Our DFT code | r2scan (the frozen core as stored) | 500 | Pb5Sn4B6O18 | 15.863 | 22 | −94948.90925 | 6.2504 8.4112 | 0.932 | 0.0701 |
| VASP | r2scan | 420 | Pb5Sn4B6O18 | 15.863 | 22 | −595.42595 |  | −0.336 | 0.0905 |
| VASP | r2scan+rvv10 | 420 | Pb5Sn4B6O18 | 15.863 | 22 | −588.07450 |  | −1.215 | 0.1086 |
| Our DFT code | r2scan | 500 | Pb5Sn4B6O18 | 15.863 | 13 | −94948.92326 | 6.2320 8.4380 | 0.952 | 0.0548 |
| Our DFT code | r2scan | 500 | Pb5Sn4B6O18 | 15.863 | 50 | −94948.92333 | 6.2881 8.4079 | 0.952 | 0.0549 |
| Our DFT code | r2scan | 500 | Pb5Sn4B6O18 | 15.863 | 13 | −94948.92326 | 6.2320 8.4380 |  |  |
| Our DFT code | r2scan | 500 | Pb5Sn4B6O18 | 15.863 | 16 | −94948.92337 | 6.2320 8.4070 |  |  |
| VASP | r2scan+rvv10 | 420 | B12 | 7.224 | 32 | −87.84934 |  | 0.041 | 0.0627 |
| VASP | r2scan+rvv10 | 420 | K1 | 76.265 | 35 | −5.71510 |  | −0.081 | 0.0000 |
| VASP | r2scan+rvv10 | 420 | Pb1 | 31.126 | 72 | −55.89972 |  | −0.529 | 0.0000 |
| VASP | r2scan+rvv10 | 420 | Sn2 | 35.394 | 35 | −48.67531 |  | −0.594 | 0.0000 |
| Our DFT code | r2scan+rvv10 (spin) | 500 | Sn2O4 | 12.091 | 24 | −14347.62643 | 8.8594 10.6065 | −1.391 | 0.0435 |
| Our DFT code | r2scan+rvv10 | 500 | Sn2O4 | 12.001 | 15 | −14347.62801 | 8.9726 10.7883 | −0.029 | 0.0002 |
| Our DFT code | r2scan+rvv10 | 500 | Sn2O4 | 12.001 | 64 | −14347.62949 | 8.9719 10.7881 | −0.003 | 0.0011 |
| Our DFT code | r2scan+rvv10 (spin) | 500 | B8Pb2O14 | 8.556 | 18 | −33065.13587 | 8.0674 12.8422 | −1.067 | 0.0991 |
| Our DFT code | r2scan+rvv10 | 500 | B8Pb2O14 | 8.481 | 13 | −33065.14636 | 8.2674 13.0493 | 0.082 | 0.0254 |
| Our DFT code | r2scan+rvv10 | 500 | B8Pb2O14 | 8.481 | 48 | −33065.14638 | 8.2436 13.0493 | 0.082 | 0.0253 |
| Our DFT code | r2scan+rvv10 (spin) | 500 | K8B16O28 | 12.033 | 10 | −30809.89411 | 3.1873 8.5229 | −1.278 | 0.0924 |
| Our DFT code | r2scan+rvv10 | 500 | K8B16O28 | 11.668 | 7 | −30809.99017 | 3.4350 8.9168 | −0.019 | 0.0292 |
| Our DFT code | r2scan+rvv10 | 500 | K8B16O28 | 11.668 | 38 | −30809.99022 | 3.4465 8.9168 | −0.019 | 0.0291 |
